# Phonons of Zn in DFT: Zn4HI7

Calculated with VASP (r²SCAN+rVV10) and phonopy.

## The displacements

| Run | Atom | Displacement (Å) | Energy above the undisplaced cell (meV) | Restoring force over displacement (eV/Å²) | Electronic steps |
| --- | --- | --- | --- | --- | --- |
| 1 | Zn 1 | 0.0051 0.0147 −0.0126 | 0.85 | 4.332 | 16 |
| 2 | Zn 1 | −0.0051 −0.0147 0.0126 | 0.86 | 4.390 | 15 |

## The run that the report quotes

```
DAV:   9    -0.407956234724E+03   -0.74600E-04   -0.14341E-03 21705   0.432E-01    0.458E-02
DAV:  10    -0.407956221838E+03    0.12886E-04   -0.10845E-04 21150   0.134E-01    0.431E-02
DAV:  11    -0.407956205943E+03    0.15895E-04   -0.71118E-06 17220   0.693E-02    0.445E-02
DAV:  12    -0.407956001579E+03    0.20436E-03   -0.13851E-04 21030   0.174E-01    0.203E-02
DAV:  13    -0.407955974427E+03    0.27152E-04   -0.83663E-05 21750   0.115E-01    0.622E-03
DAV:  14    -0.407955970286E+03    0.41408E-05   -0.14682E-05 17340   0.428E-02    0.326E-03
DAV:  15    -0.407955970593E+03   -0.30738E-06   -0.10241E-06 10410   0.178E-02
   1 F= -.40795597E+03 E0= -.40793784E+03  d E =-.362533E-01
```

```
  FREE ENERGIE OF THE ION-ELECTRON SYSTEM (eV)
  ---------------------------------------------------
  free  energy   TOTEN  =      -407.95597059 eV

  energy  without entropy=     -407.91971728  energy(sigma->0) =     -407.93784394
 POSITION                                       TOTAL-FORCE (eV/Angst)
 -----------------------------------------------------------------------------------
     -7.81788     -3.02182     -3.62232         0.034361      0.089745     -0.020944
     -5.20853     -3.00715     -3.63493        -0.010288      0.002471     -0.002290
     -2.60427     -3.00715     -3.63493         0.000782     -0.000384     -0.000645
      0.00000     -3.00715     -3.63493         0.000288     -0.000357     -0.000185
     -5.20853     -7.51787      1.21164         0.010915     -0.015742     -0.002569
     -6.51067     -0.75179     -3.63493        -0.014910     -0.024690     -0.002062
     -3.90640     -0.75179     -3.63493        -0.001547     -0.000301     -0.000122
     -1.30213     -0.75179     -3.63493        -0.000052      0.000431     -0.000902
     -6.51067     -5.26251      1.21164        -0.000288      0.000433     -0.000872
     -3.90640     -5.26251      1.21164        -0.000362     -0.001639     -0.000334
     -5.20853      1.50357     -3.63493         0.000850      0.001024     -0.000588
     -2.60427      1.50357     -3.63493         0.000031      0.000137     -0.000738
     -7.81280     -3.00715      1.21164        -0.000450     -0.000213      0.002117
     -5.20853     -3.00715      1.21164        -0.000136     -0.000023     -0.000717
     -2.60427     -3.00715      1.21164         0.000935      0.000875     -0.000598
     -3.90640      3.75894     -3.63493        -0.000216     -0.001681     -0.000321
     -9.11493     -0.75179      1.21164        -0.000506      0.000518     -0.000841
     -6.51067     -0.75179      1.21164        -0.000112      0.000346     -0.000739
     -3.90640     -0.75179      1.21164        -0.001551     -0.000330      0.000024
     -1.30213     -0.75179     -8.48150        -0.015995     -0.026362     -0.002310
     -6.51067     -5.26251     -3.63493         0.011670     -0.016445     -0.002773
     -3.90640     -5.26251     -3.63493        -0.000002     -0.000446     -0.000153
     -1.30213     -5.26251     -3.63493         0.000574     -0.000367     -0.000658
      1.30213     -5.26251     -3.63493        -0.010021      0.002722     -0.002405
     -6.51067     -3.75894     -1.21164         0.005873     -0.001969      0.005811
     -3.90640     -3.75894     -1.21164         0.000531     -0.000239      0.000877
     -1.30213     -3.75894     -1.21164         0.000103      0.000317      0.000270
     -2.60427      3.00715     -6.05821        -0.001281      0.000505      0.000763
     -7.81280     -1.50357     -1.21164        -0.000042      0.003322     -0.002331
     -5.20853     -1.50357     -1.21164         0.000338      0.000346     -0.000462
     -2.60427     -1.50357     -1.21164         0.000012     -0.000241      0.000464
      0.00000     -1.50357     -1.21164         0.000153      0.000445     -0.000833
     -9.11493      0.75179     -1.21164        -0.000277      0.000198      0.000552
     -6.51067      0.75179     -1.21164         0.000083     -0.000475      0.000641
     -3.90640      0.75179     -1.21164         0.000127     -0.000010      0.000469
     -1.30213      0.75179     -1.21164         0.002730      0.002807     -0.000803
     -6.51067     -3.75894      3.63493        -0.004075      0.003804      0.002979
     -7.81280      3.00715     -1.21164        -0.000157      0.000336      0.000728
     -1.30213     -3.75894     -6.05821         0.000267      0.000052      0.000488
      1.30213     -3.75894     -6.05821         0.001847     -0.001462      0.001658
     -3.90640     -8.26966     -1.21164        -0.000033     -0.007825      0.010382
     -1.30213     -8.26966     -1.21164        -0.002450     -0.001507      0.002656
     -2.60427     -1.50357     -6.05821        -0.000432     -0.000387      0.000811
      0.00000     -1.50357     -6.05821         0.000094     -0.002928      0.003226
     -5.20853     -6.01430     -1.21164         0.000392     -0.000637      0.001411
     -2.60427     -6.01430     -1.21164        -0.000146     -0.000633      0.000899
     -3.90640      0.75179     -6.05821        -0.000397     -0.000471      0.000829
     -1.30213      0.75179     -6.05821        -0.007229     -0.003072      0.010137
 -----------------------------------------------------------------------------------
    total drift:                                0.003883     -0.000474      0.001948
```

## Frequencies at the wave vectors that the supercell holds, in THz

(−0.167, 0.333, 0.000): 1.43 2.92 3.24 3.55 5.36 5.48

(0.250, 0.000, 0.000): 1.47 2.81 3.21 3.58 4.78 4.92

(0.417, −0.333, 0.000): 1.71 2.83 3.63 3.96 6.06 6.42

(−0.333, −0.333, 0.000): 1.80 1.81 5.30 5.53 5.57 5.91

(0.500, 0.000, 0.000): 2.02 2.47 3.86 4.02 6.61 6.93

(−0.125, 0.500, 0.500): 2.30 2.30 4.19 4.19 6.58 6.58

(0.292, 0.167, 0.500): 2.37 2.37 4.17 4.17 6.30 6.30

(0.042, 0.167, 0.500): 2.38 2.38 2.54 2.54 4.44 4.44
